# A search for the voltage window for F1-1: CrGaS3O12

Its self-consistent runs, the preliminary ones and those for corrections included. Energies and band edges depend on the cutoff and k-points, and different programs and functionals share no zero
| Program | Functional | Cutoff (eV) | Cell | Å³/atom | k-points | Energy (eV) | Pressure (GPa) | Largest force (eV/Å) |
| --- | --- | --- | --- | --- | --- | --- | --- | --- |
| VASP | r2scan+rvv10 (spin) | 500 | S2O4 | 20.294 | 12 | −45.03893 |  | 0.1771 |
| VASP | r2scan+rvv10 | 600 | S2O4 | 16.910 | 12 | −45.15052 | −0.044 | 0.0152 |
| VASP | r2scan+rvv10 | 600 | S2O4 | 16.911 | 12 | −45.15011 | 0.001 | 0.0002 |
| VASP | r2scan+rvv10 | 600 | S2O4 | 16.911 | 42 | −45.15017 | −0.020 | 0.0004 |
| VASP | r2scan+rvv10 (spin) | 500 | Cr4S4O20 | 11.253 | 8 | −260.35743 |  | 0.3457 |
| VASP | r2scan+rvv10 (spin) | 600 | Cr4S4O20 | 10.891 | 8 | −260.70029 | 0.052 | 0.0203 |
| VASP | r2scan+rvv10 (spin) | 600 | Cr4S4O20 | 10.891 | 35 | −260.57648 | 0.121 | 0.0376 |
| VASP | r2scan+rvv10 | 500 | Cr4S4O20 | 10.891 | 16 | −255.51256 |  | 0.3279 |
| VASP | r2scan+rvv10 (spin) | 500 | Cr4S4O20 | 10.891 | 16 | −260.32650 |  | 0.1121 |
| VASP | r2scan+rvv10 (spin) | 500 | Cr4S4O20 | 10.891 | 16 | −259.05680 |  | 0.3895 |
| VASP | r2scan+rvv10 (spin) | 500 | Cr4S4O20 | 10.891 | 16 | −260.33361 |  | 0.1230 |
| VASP | r2scan+rvv10 (spin) | 500 | Cr4S4O20 | 10.891 | 16 | −259.04476 |  | 0.3866 |
| VASP | r2scan+rvv10 (spin) | 500 | Cr4S4O20 | 12.428 | 12 | −257.30930 |  | 2.2167 |
| VASP | r2scan+rvv10 (spin) | 500 | Cr4S4O20 | 12.428 | 12 | −255.87574 |  | 2.1833 |
| VASP | r2scan+rvv10 (spin) | 500 | Cr4S4O20 | 12.428 | 12 | −257.30831 |  | 2.2150 |
| VASP | r2scan+rvv10 (spin) | 600 | Cr4S4O20 | 10.891 | 20 | −260.56756 | 0.115 | 0.0754 |
| VASP | r2scan+rvv10 (spin) | 500 | Cr4O6 | 9.773 | 13 | −125.14555 |  | 0.0436 |
| VASP | r2scan+rvv10 (spin) | 600 | Cr4O6 | 9.686 | 10 | −125.20748 | 0.102 | 0.0005 |
| VASP | r2scan+rvv10 | 500 | Cr4O6 | 9.686 | 13 | −117.00098 |  | 1.2994 |
| VASP | r2scan+rvv10 (spin) | 500 | Cr4O6 | 9.686 | 13 | −125.14691 |  | 0.0029 |
| VASP | r2scan+rvv10 (spin) | 500 | Cr4O6 | 9.686 | 13 | −125.13954 |  | 0.4577 |
| VASP | r2scan+rvv10 (spin) | 500 | Cr4O6 | 9.686 | 13 | −125.25606 |  | 0.2017 |
| VASP | r2scan+rvv10 (spin) | 500 | Cr4O6 | 9.686 | 13 | −125.39213 |  | 0.3998 |
| VASP | r2scan+rvv10 (spin) | 500 | Cr8O12 | 9.686 | 16 | −250.62409 |  | 0.5019 |
| VASP | r2scan+rvv10 (spin) | 600 | Cr4O6 | 9.569 | 10 | −125.51719 | 0.011 | 0.0075 |
| VASP | r2scan+rvv10 (spin) | 600 | Cr8O12 | 9.587 | 8 | −250.88161 | 0.011 | 0.0080 |
| VASP | r2scan+rvv10 (spin) | 500 | Na4S4O14 | 12.856 | 14 | −164.35897 |  | 0.1173 |
| VASP | r2scan+rvv10 | 600 | Na4S4O14 | 12.213 | 10 | −164.53404 | 0.005 | 0.0170 |
| VASP | r2scan+rvv10 | 600 | Na4S4O14 | 12.213 | 46 | −164.53515 | −0.023 | 0.0165 |
| VASP | r2scan+rvv10 (spin) | 500 | Na1Ga1S2O8 | 12.043 | 13 | −97.24948 |  | 0.1385 |
| VASP | r2scan+rvv10 | 600 | Na1Ga1S2O8 | 11.537 | 11 | −97.35610 | 0.059 | 0.0244 |
| VASP | r2scan+rvv10 | 600 | Na1Ga1S2O8 | 11.537 | 43 | −97.35684 | 0.003 | 0.0237 |
| VASP | r2scan+rvv10 (spin) | 500 | Ga2Na6O24S6 | 12.261 | 6 | −297.69419 |  | 0.2398 |
| VASP | r2scan+rvv10 | 600 | Ga2Na6O24S6 | 11.849 | 4 | −297.94703 | −0.001 | 0.0127 |
| VASP | r2scan+rvv10 | 600 | Ga2Na6O24S6 | 11.849 | 12 | −297.94717 | −0.027 | 0.0129 |
